# Thermal conductivity of the lattice: Fr5Hg, polymorph S9

The DFT runs are in VASP (r²SCAN+rVV10).

Fr5Hg is treated as an alloy, with no charges.

Thermal conductivity of the lattice of polymorph S9, from three-phonon and isotope scattering in PET-MAD (phono3py, relaxation times, with the terms between branches)
| T (K) | Mean over directions (W/(m K)) | Share from coherence between branches |
| --- | --- | --- |
| 100 | 0.187 | 76% |
| 200 | 0.118 | 80% |
| 300 | 0.0867 | 82% |
| 600 | 0.0487 | 84% |
| 900 | 0.0338 | 85% |

At 300 K, in W/(m K)
| Mean | Error bar | Along a | Along b | Along c | Mean with 30 nm grains |
| --- | --- | --- | --- | --- | --- |
| 0.09 | ±0.23 | 0.0846 | 0.107 | 0.0651 | 0.0862 |

Sources of the error bar of S9, added in quadrature
| Source | Arithmetic | Change (W/(m K)) |
| --- | --- | --- |
| Mesh | 0.088 − 0.087 | 0.001 |
| Range of the constants | 0.320 − 0.088 | 0.232 |
| The potential against DFT, in the particle part | 0.015 × (0.92²/0.69^3.5 − 1) | 0.032 |
| The potential against DFT, in the coherence | 0.071 × (1/√0.69 − 1) | 0.014 |

Diffusivity κ/C and effusivity √(κC) of S9, from the mean conductivity and the harmonic heat capacity
| T (K) | κ (W/(m K)) | C (MJ/(m³ K)) | Diffusivity (mm²/s) | Effusivity (W √s/(m² K)) |
| --- | --- | --- | --- | --- |
| 100 | 0.187 | 0.375 | 0.498 | 260 |
| 300 | 0.0867 | 0.385 | 0.225 | 180 |
| 600 | 0.0487 | 0.386 | 0.126 | 140 |

The modes of S9 at 300 K, with medians weighted by the heat carried as particles
| Median frequency (THz) | Speed (km/s) | Lifetime (ps) | Mean free path (nm) |
| --- | --- | --- | --- |
| 0.5 | 1.59 | 0.32 | 0.46 |

Anharmonicity of S9
| T (K) | Width ÷ frequency, capped at 100%, mean by heat capacity | Heat capacity in overdamped modes | Anharmonic share of the rms force |
| --- | --- | --- | --- |
| 100 | 26.7% | 0.1% | 55% |
| 300 | 73.6% | 22.2% | 92% |
| 600 | 94.7% | 82.2% | 100% |

The potential's forces over r²SCAN+rVV10's, in a shaken cell of S9
| Part | Ratio | Rms miss |
| --- | --- | --- |
| Harmonic | 0.69 | 51% |
| Anharmonic | 0.92 | 156% |

Limits and warnings
The bar is the mean's alone, and covers the mesh and the range of the third-order constants, and the potential's difference from DFT. It doesn't cover the harmonic supercell's size, four-phonon scattering, the shift of frequencies with temperature or defects, which may matter more. The values along a, b and c understate the anisotropy: on the same mesh the principal values of S9 at 300 K are 0.0425, 0.0759 and 0.142 W/(m K).
In S9 a shorter range for the third-order constants changes the value by 263%, so it isn't converged in that range.
In S9 the modes' widths at 300 K average 74% of their frequencies, counting none as over 100%, and modes wider than their frequency hold 22.2% of the heat capacity. The theory takes the widths to be small, so the value is far rougher than its bar.
This is the lattice's part alone. If it is a metal, as in the DFT that relaxed it, the electrons carry heat too and scatter the phonons, and both are left out.
For these phonons DFT's structure of S9 was relaxed afresh in PET-MAD, which changed it by 11.3% in volume and up to 0.70 Å in an atom's place. The phonons are those of the result, which can differ from the search's structure too.
With the force constants interpolated between the supercell's own wave vectors, S9 has imaginary modes down to 0.20i THz, which are left out of any sum that meets them. At q = (−1/3, −1/15, 4/15) in the conventional cell's reciprocal axes, interpolation gives 0.20i THz, and a supercell that holds that wave vector gives 0.40 THz. So that mode is an artefact of the interpolation.
In S9 55% of the rms force at 100 K isn't harmonic, so its values at that temperature and above are rough.
The values are for a perfect crystal, and assume that the phase survives at each temperature.

Potential
The potential here is PET-MAD (pet-mad-s v1.6.0), an open one that learned r²SCAN and covers these elements. It has no spin–orbit coupling, and no bar covers that. Fr is given a mass of 223.02, and the heat and damage of radioactive decay are left out.

Wall time and hardware
The test of anharmonicity, the third-order constants and phono3py's three runs, in PET-MAD, for S9 (48 atoms in the cell): 1,732 s on 60 CPU cores, of which the potential used 20.
Three self-consistent points with forces in r²SCAN+rVV10 (VASP, without symmetry), for S9 (48 atoms in the cell): 183 min on 60 CPU cores.


Across the most widely spaced lattice planes of S9, which are 47.8 Å apart, the static elastic constants give the slowest sound
  0.50 km/s. At that speed it reaches the zone's edge at only 0.05 THz (the speed over twice the spacing), so the cut at 0.1 THz
  probably leaves out that whole branch along that direction. The conductivity that way may then be too low by more than its bar. Such soft modes can also change with the size of the displacements behind the force constants, which no bar covers.

